# Thermoelectric transport: K4CrIr2O8, polymorph S6

The nominal charges in K4CrIr2O8 are K +1, Cr +4, Ir +4 and O -2.

Seebeck coefficient from the bands alone at 300 K, by net doping, for S6 with a gap of 0.54 eV, across which heat excites carriers that cancel in it, in μV/K (VASP, r²SCAN+U without spin–orbit coupling; BoltzTraP2; ± is the largest change with a tenth of the k-points left out)
| State | Carriers | 10¹⁸ per cm³ | 10¹⁹ | 10²⁰ | 10¹⁹, with the rate following the density of states |
| --- | --- | --- | --- | --- | --- |
| S6 | holes (too heavy for band transport) | +743 | +545 ± 1 | +346 | +582 |
| S6 | electrons (too heavy for band transport) | −746 | −549 ± 1 | −352 | −489 |

Spins
U − J is 2.1 eV on Ir d, as fixed by matching HSE06's moment in this compound. In the run that relaxed it, with no Hubbard term, the cell was a metal. The moments were started opposed, as in the lowest of the calculated orders that fit this cell, with a net 0 μB, and the cell ended with 0.0. That state is kept at every temperature.

No power factor or zT
Neither is given for holes and electrons, since their scattering wasn't calculated.
